# Searches of neighbouring compositions: Be3V3Cu2IO12

DFT here is VASP in r²SCAN+rVV10. “The potential” is a learned interatomic potential.

Be2V3Cu2IO11, as DFT relaxed it:
P1; a 4.691, b 7.522, c 8.140, α 105.7, β 101.3, γ 107.7
Be 0.045 0.403 0.349
Be 0.239 0.067 0.743
V 0.626 0.795 0.416
V 0.528 0.228 0.474
V 0.817 0.091 0.989
Cu 0.193 0.678 0.676
Cu 0.475 0.420 0.068
I 0.121 0.612 0.958
O 0.150 0.178 0.911
O 0.898 0.412 0.519
O 0.722 0.658 0.257
O 0.788 0.298 0.148
O 0.931 0.881 0.605
O 0.293 0.642 0.441
O 0.271 0.279 0.339
O 0.552 0.998 0.368
O 0.420 0.224 0.656
O 0.473 0.956 0.803
O 0.861 0.933 0.075
Be has 4 O at 1.60–1.67 Å; V has 4 O at 1.58–1.80 Å; Cu has 4 I/O at 1.86–2.69 Å.

The relaxation of Be2V3Cu2IO11 on the coarser k-mesh, printed by the script:
step   energy/eV  volume/Å³  force/(eV/Å)  pressure/GPa  cycles
   1  -204.97434    253.295        0.2352        -0.672      22
   2  -204.97534    248.256        0.2111         0.586      13
   3  -204.98453    251.007        0.1004        -0.095      13
   4   -204.9797    251.851        0.1386        -0.146      13
   5  -204.98148    250.807        0.1821         0.019      13
   6  -204.98648    250.898        0.0995        -0.015      13
   7  -204.99303    250.409        0.0793         0.191      13
   8   -204.9944    250.942        0.0296        -0.016      14
   9  -204.99473    250.862        0.0196        -0.058      15

VASP's OSZICAR for Be2V3Cu2IO11, on the final 6×4×3 k-mesh:
       N       E                     dE             d eps       ncg     rms          rms(c)
DAV:   1     0.297526157810E+04    0.29753E+04   -0.65626E+04 15304   0.186E+03
DAV:   2     0.412471380113E+03   -0.25628E+04   -0.24361E+04 20864   0.101E+03
DAV:   3    -0.199244882280E+03   -0.61172E+03   -0.57208E+03 26973   0.501E+02
DAV:   4    -0.296370976271E+03   -0.97126E+02   -0.94073E+02 28176   0.249E+02
DAV:   5    -0.305592705286E+03   -0.92217E+01   -0.90212E+01 27616   0.789E+01
DAV:   6    -0.306597990508E+03   -0.10053E+01   -0.98491E+00 27904   0.271E+01    0.505E+01
DAV:   7    -0.209517943098E+03    0.97080E+02   -0.63197E+01 24552   0.112E+02    0.347E+01
DAV:   8    -0.205398587980E+03    0.41194E+01   -0.45971E+01 27088   0.815E+01    0.234E+01
DAV:   9    -0.205370162543E+03    0.28425E-01   -0.74928E+00 26448   0.652E+01    0.217E+01
DAV:  10    -0.204909523564E+03    0.46064E+00   -0.12447E+00 26928   0.126E+01    0.126E+01
DAV:  11    -0.205220109870E+03   -0.31059E+00   -0.14125E+00 28200   0.187E+01    0.626E+00
DAV:  12    -0.204990200115E+03    0.22991E+00   -0.51109E-01 26896   0.181E+01    0.230E+00
DAV:  13    -0.204993815464E+03   -0.36153E-02   -0.65974E-02 27888   0.271E+00    0.162E+00
DAV:  14    -0.204996295650E+03   -0.24802E-02   -0.75368E-03 26904   0.186E+00    0.141E+00
DAV:  15    -0.204996037975E+03    0.25768E-03   -0.18630E-02 27664   0.132E+00    0.593E-01
DAV:  16    -0.204994849988E+03    0.11880E-02   -0.41872E-03 26432   0.122E+00    0.293E-01
DAV:  17    -0.204994911049E+03   -0.61062E-04   -0.10935E-03 26928   0.428E-01    0.131E-01
DAV:  18    -0.204994900933E+03    0.10117E-04   -0.34263E-04 26776   0.267E-01    0.637E-02
DAV:  19    -0.204994906443E+03   -0.55107E-05   -0.52431E-05 19904   0.115E-01
   1 F= -.20499491E+03 E0= -.20499491E+03  d E =-.160604E-29  mag=     2.0012

Be3V3Cu3IO13, as DFT relaxed it:
P1; a 5.104, b 7.589, c 8.688, α 68.5, β 82.9, γ 82.2
Be 0.883 0.686 0.110
Be 0.475 0.704 0.605
Be 0.645 0.037 0.943
V 0.770 0.415 0.926
V 0.033 0.734 0.403
V 0.184 0.928 0.817
Cu 0.383 0.562 0.174
Cu 0.582 0.999 0.248
Cu 0.308 0.340 0.696
I 0.552 0.264 0.420
O 0.304 0.871 0.652
O 0.038 0.591 0.283
O 0.246 0.599 0.555
O 0.633 0.200 0.031
O 0.386 0.085 0.839
O 0.666 0.853 0.106
O 0.165 0.724 0.989
O 0.171 0.928 0.295
O 0.618 0.528 0.747
O 0.723 0.544 0.059
O 0.092 0.383 0.878
O 0.695 0.796 0.452
O 0.882 0.047 0.795
Be has 4 O at 1.56–1.68 Å; V has 4 O at 1.63–1.76 Å; Cu has 4 or 5 I/O at 1.89–2.89 Å.

The relaxation of Be3V3Cu3IO13 on the coarser k-mesh, printed by the script:
step   energy/eV  volume/Å³  force/(eV/Å)  pressure/GPa  cycles
   1  -238.36304    312.002        0.2336        -0.514      22
   2  -238.35626    305.802        0.2424         0.786      13
   3  -238.38516    308.802        0.2846         0.051      13
   4  -238.39228    308.965         0.126         0.089      13
   5  -238.39584    309.306        0.1159         0.014      13
   6  -238.40024    309.185        0.0292         0.038      14

VASP's OSZICAR for Be3V3Cu3IO13, on the final 5×4×3 k-mesh:
       N       E                     dE             d eps       ncg     rms          rms(c)
DAV:   1     0.337969895931E+04    0.33797E+04   -0.77223E+04 14552   0.183E+03
DAV:   2     0.470205117402E+03   -0.29095E+04   -0.27523E+04 19872   0.948E+02
DAV:   3    -0.226378987444E+03   -0.69658E+03   -0.65051E+03 25808   0.469E+02
DAV:   4    -0.341119997782E+03   -0.11474E+03   -0.11067E+03 27272   0.256E+02
DAV:   5    -0.352093402287E+03   -0.10973E+02   -0.10710E+02 26944   0.815E+01
DAV:   6    -0.353307889882E+03   -0.12145E+01   -0.11877E+01 27144   0.276E+01    0.530E+01
DAV:   7    -0.243623102345E+03    0.10968E+03   -0.72359E+01 23352   0.109E+02    0.409E+01
DAV:   8    -0.238071175062E+03    0.55519E+01   -0.48024E+01 26288   0.703E+01    0.257E+01
DAV:   9    -0.239020414595E+03   -0.94924E+00   -0.57388E+00 25344   0.497E+01    0.229E+01
DAV:  10    -0.238254203232E+03    0.76621E+00   -0.20773E+00 27048   0.193E+01    0.105E+01
DAV:  11    -0.238461975582E+03   -0.20777E+00   -0.10486E+00 26528   0.967E+00    0.446E+00
DAV:  12    -0.238400965855E+03    0.61010E-01   -0.36633E-01 26208   0.112E+01    0.243E+00
DAV:  13    -0.238399515011E+03    0.14508E-02   -0.69781E-02 26216   0.381E+00    0.169E+00
DAV:  14    -0.238399668037E+03   -0.15303E-03   -0.11111E-02 25904   0.161E+00    0.116E+00
DAV:  15    -0.238400426593E+03   -0.75856E-03   -0.18772E-02 26288   0.121E+00    0.532E-01
DAV:  16    -0.238401375159E+03   -0.94857E-03   -0.40340E-03 23104   0.974E-01    0.366E-01
DAV:  17    -0.238401045973E+03    0.32919E-03   -0.12973E-03 25368   0.643E-01    0.131E-01
DAV:  18    -0.238401015629E+03    0.30344E-04   -0.55237E-04 26288   0.417E-01    0.702E-02
DAV:  19    -0.238401030810E+03   -0.15181E-04   -0.95859E-05 23200   0.134E-01    0.443E-02
DAV:  20    -0.238401063805E+03   -0.32995E-04   -0.22023E-05 13432   0.641E-02    0.275E-02
DAV:  21    -0.238401067524E+03   -0.37186E-05   -0.13196E-05 10208   0.542E-02
   1 F= -.23840107E+03 E0= -.23840107E+03  d E =-.126977E-10  mag=     3.0001

Be3V3CuIO11, as DFT relaxed it:
P1; a 4.897, b 8.572, c 13.304, α 96.5, β 99.0, γ 95.7
Be 0.584 0.182 0.451
Be 0.666 0.434 0.523
Be 0.418 0.479 0.809
Be 0.043 0.681 0.470
Be 0.969 0.889 0.589
Be 0.811 0.983 0.795
V 0.062 0.358 0.388
V 0.005 0.221 0.663
V 0.944 0.342 0.884
V 0.519 0.837 0.390
V 0.496 0.720 0.670
V 0.330 0.845 0.875
Cu 0.873 0.346 0.129
Cu 0.544 0.839 0.133
I 0.438 0.145 0.150
I 0.968 0.657 0.108
O 0.859 0.195 0.394
O 0.429 0.013 0.435
O 0.414 0.336 0.437
O 0.738 0.459 0.822
O 0.126 0.064 0.608
O 0.736 0.270 0.575
O 0.251 0.372 0.701
O 0.922 0.165 0.784
O 0.273 0.431 0.903
O 0.839 0.289 0.989
O 0.014 0.394 0.267
O 0.265 0.691 0.398
O 0.922 0.500 0.470
O 0.825 0.809 0.476
O 0.768 0.873 0.678
O 0.594 0.568 0.606
O 0.204 0.761 0.597
O 0.498 0.979 0.817
O 0.388 0.666 0.787
O 0.001 0.889 0.870
O 0.487 0.832 0.992
O 0.590 0.829 0.271
Be has 4 O at 1.54–1.77 Å; V has 4 O at 1.63–1.90 Å; Cu has 4 I/O at 1.83–2.75 Å.

The relaxation of Be3V3CuIO11 on the coarser k-mesh, printed by the script:
step   energy/eV  volume/Å³  force/(eV/Å)  pressure/GPa  cycles
   1  -405.52273    549.017        0.3124        -0.578      25
   2  -405.51202    538.103        0.3411        -0.115      14
   3  -405.55845    541.885         0.073         0.215      13
   4  -405.55628    543.193        0.0933          0.07      13
   5  -405.56505    544.262        0.0304        -0.081      13

VASP's OSZICAR for Be3V3CuIO11, on the final 5×3×2 k-mesh:
       N       E                     dE             d eps       ncg     rms          rms(c)
DAV:   1     0.580839088239E+04    0.58084E+04   -0.11874E+05 11968   0.181E+03
DAV:   2     0.983176912500E+03   -0.48252E+04   -0.45523E+04 17088   0.105E+03
DAV:   3    -0.324023910005E+03   -0.13072E+04   -0.12149E+04 21816   0.626E+02
DAV:   4    -0.568507565878E+03   -0.24448E+03   -0.23682E+03 21944   0.326E+02
DAV:   5    -0.597796572700E+03   -0.29289E+02   -0.28761E+02 21976   0.982E+01
DAV:   6    -0.601666094569E+03   -0.38695E+01   -0.38024E+01 21952   0.362E+01    0.687E+01
DAV:   7    -0.415878983767E+03    0.18579E+03   -0.98790E+01 20304   0.110E+02    0.428E+01
DAV:   8    -0.410059132344E+03    0.58199E+01   -0.11604E+02 21248   0.956E+01    0.402E+01
DAV:   9    -0.405537589797E+03    0.45215E+01   -0.34723E+01 19040   0.831E+01    0.313E+01
DAV:  10    -0.405530084041E+03    0.75058E-02   -0.45960E+00 21232   0.187E+01    0.260E+01
DAV:  11    -0.411096800476E+03   -0.55667E+01   -0.89308E+00 21136   0.520E+01    0.255E+01
DAV:  12    -0.405778353017E+03    0.53184E+01   -0.36944E+00 21176   0.484E+01    0.133E+01
DAV:  13    -0.405784991534E+03   -0.66385E-02   -0.17039E+00 21472   0.759E+00    0.801E+00
DAV:  14    -0.405701093831E+03    0.83898E-01   -0.15061E-01 20632   0.620E+00    0.480E+00
DAV:  15    -0.405574013024E+03    0.12708E+00   -0.22573E-01 20864   0.729E+00    0.242E+00
DAV:  16    -0.405575575590E+03   -0.15626E-02   -0.81557E-02 21344   0.212E+00    0.115E+00
DAV:  17    -0.405577080086E+03   -0.15045E-02   -0.12578E-02 20944   0.126E+00    0.101E+00
DAV:  18    -0.405575741274E+03    0.13388E-02   -0.87993E-03 21344   0.131E+00    0.400E-01
DAV:  19    -0.405576438252E+03   -0.69698E-03   -0.49705E-03 21288   0.553E-01    0.162E-01
DAV:  20    -0.405576445480E+03   -0.72287E-05   -0.75585E-04 20600   0.232E-01    0.127E-01
DAV:  21    -0.405576314875E+03    0.13061E-03   -0.37486E-04 19648   0.247E-01    0.566E-02
DAV:  22    -0.405576305126E+03    0.97493E-05   -0.95923E-05 14648   0.159E-01
   1 F= -.40557631E+03 E0= -.40557631E+03  d E =-.607289E-14  mag=     1.9996

Be4V4Cu3I2O16, as DFT relaxed it:
P1; a 4.722, b 7.261, c 12.114, α 96.9, β 94.8, γ 108.6
Be 0.500 0.309 0.015
Be 0.710 0.685 0.014
Be 0.139 0.525 0.055
Be 0.297 0.889 0.013
V 0.633 0.360 0.571
V 0.457 0.027 0.780
V 0.416 0.431 0.783
V 0.937 0.122 0.109
Cu 0.000 0.315 0.386
Cu 0.225 0.735 0.520
Cu 0.942 0.733 0.770
I 0.049 0.642 0.309
I 0.747 0.986 0.500
O 0.277 0.114 0.066
O 0.452 0.510 0.051
O 0.963 0.161 0.247
O 0.276 0.889 0.881
O 0.652 0.642 0.871
O 0.796 0.023 0.790
O 0.862 0.320 0.057
O 0.448 0.259 0.877
O 0.450 0.219 0.678
O 0.229 0.840 0.670
O 0.603 0.566 0.658
O 0.401 0.310 0.456
O 0.654 0.903 0.055
O 0.053 0.708 0.046
O 0.079 0.443 0.773
O 0.989 0.459 0.529
Be has 3 or 4 O at 1.52–1.72 Å; V has 4 or 5 O at 1.60–2.01 Å, not counting any longer bonds; Cu has 4 or 5 I/O at 1.87–2.88 Å; V–V contacts of 2.89 Å; V–Cu contacts of 2.66 Å.

The relaxation of Be4V4Cu3I2O16 on the coarser k-mesh, printed by the script:
step   energy/eV  volume/Å³  force/(eV/Å)  pressure/GPa  cycles
   1  -313.88893     389.89        0.3786        -0.422      24
   2   -313.8695    382.134        0.4024         0.717      13
   3  -313.90998    386.231        0.1654          0.31      14
   4  -313.91076    387.883        0.1196        -0.068      13
   5   -313.9142    388.521        0.0883        -0.196      14
   6   -313.9161    387.439        0.0929         0.018      14
   7  -313.92056    387.556         0.058        -0.013      13
   8  -313.92085    387.547          0.04        -0.156      15

VASP's OSZICAR for Be4V4Cu3I2O16, on the final 5×4×2 k-mesh:
       N       E                     dE             d eps       ncg     rms          rms(c)
DAV:   1     0.430858942197E+04    0.43086E+04   -0.95192E+04 12896   0.184E+03
DAV:   2     0.633456816334E+03   -0.36751E+04   -0.34826E+04 17392   0.978E+02
DAV:   3    -0.275861195806E+03   -0.90932E+03   -0.84649E+03 23360   0.507E+02
DAV:   4    -0.434966971540E+03   -0.15911E+03   -0.15351E+03 23920   0.277E+02
DAV:   5    -0.453429528894E+03   -0.18463E+02   -0.18063E+02 23936   0.942E+01
DAV:   6    -0.455813651795E+03   -0.23841E+01   -0.23336E+01 23920   0.354E+01    0.585E+01
DAV:   7    -0.321454654337E+03    0.13436E+03   -0.85359E+01 21984   0.107E+02    0.403E+01
DAV:   8    -0.314940622791E+03    0.65140E+01   -0.58287E+01 23232   0.777E+01    0.307E+01
DAV:   9    -0.314689604851E+03    0.25102E+00   -0.23521E+01 19784   0.674E+01    0.280E+01
DAV:  10    -0.314270871042E+03    0.41873E+00   -0.34082E+00 23312   0.169E+01    0.183E+01
DAV:  11    -0.314605846077E+03   -0.33498E+00   -0.45952E+00 23040   0.351E+01    0.103E+01
DAV:  12    -0.313968351805E+03    0.63749E+00   -0.11902E+00 23392   0.202E+01    0.652E+00
DAV:  13    -0.313941497830E+03    0.26854E-01   -0.32784E-01 23240   0.454E+00    0.369E+00
DAV:  14    -0.313948564682E+03   -0.70669E-02   -0.38601E-02 23456   0.327E+00    0.265E+00
DAV:  15    -0.313922026276E+03    0.26538E-01   -0.71307E-02 22976   0.401E+00    0.116E+00
DAV:  16    -0.313923860421E+03   -0.18341E-02   -0.23637E-02 23312   0.137E+00    0.561E-01
DAV:  17    -0.313923929367E+03   -0.68945E-04   -0.29951E-03 22712   0.597E-01    0.448E-01
DAV:  18    -0.313923853444E+03    0.75923E-04   -0.13149E-03 22824   0.519E-01    0.188E-01
DAV:  19    -0.313923893828E+03   -0.40385E-04   -0.57372E-04 23336   0.252E-01    0.976E-02
DAV:  20    -0.313923878980E+03    0.14848E-04   -0.13988E-04 19424   0.166E-01    0.502E-02
DAV:  21    -0.313923856337E+03    0.22643E-04   -0.92592E-05 17600   0.145E-01    0.335E-02
DAV:  22    -0.313923860655E+03   -0.43175E-05   -0.15312E-04 19568   0.112E-01    0.253E-02
DAV:  23    -0.313923865301E+03   -0.46461E-05   -0.48335E-05 13720   0.672E-02
   1 F= -.31392387E+03 E0= -.31392387E+03  d E =-.788513E-12  mag=     3.0000

V2CuO6, as DFT relaxed it:
P-1; a 3.524, b 4.834, c 6.421, α 69.1, β 87.3, γ 70.6
V 2i 0.175 0.620 0.153
Cu 1b 0.000 0.000 0.500
O 2i 0.022 0.946 0.221
O 2i 0.287 0.313 0.391
O 2i 0.313 0.385 0.932
V has 5 O at 1.66–2.07 Å, not counting any longer bonds; Cu has 4 O at 1.89–2.00 Å.

The relaxation of V2CuO6 on the coarser k-mesh, printed by the script:
step  energy/eV  volume/Å³  force/(eV/Å)  pressure/GPa  cycles
   1  -96.23703     98.039        0.5163         -3.35      21
   2  -96.24188     96.075        0.4437        -2.042      13
   3  -96.25669     96.201        0.0913         0.112      13
   4  -96.25784     96.063        0.0106         0.235      13

VASP's OSZICAR for V2CuO6, on the final 7×6×4 k-mesh:
       N       E                     dE             d eps       ncg     rms          rms(c)
DAV:   1     0.164487198283E+04    0.16449E+04   -0.37991E+04 19328   0.204E+03
DAV:   2     0.156459437243E+03   -0.14884E+04   -0.14217E+04 25153   0.108E+03
DAV:   3    -0.127352318380E+03   -0.28381E+03   -0.26602E+03 32605   0.464E+02
DAV:   4    -0.154371682654E+03   -0.27019E+02   -0.26307E+02 34632   0.176E+02
DAV:   5    -0.155434781965E+03   -0.10631E+01   -0.10390E+01 33344   0.305E+01
DAV:   6    -0.155494192466E+03   -0.59411E-01   -0.58437E-01 34288   0.798E+00    0.396E+01
DAV:   7    -0.994634245740E+02    0.56031E+02   -0.33017E+01 31976   0.112E+02    0.251E+01
DAV:   8    -0.981818450331E+02    0.12816E+01   -0.26298E+01 33712   0.947E+01    0.222E+01
DAV:   9    -0.965200909996E+02    0.16618E+01   -0.81942E+00 33640   0.788E+01    0.187E+01
DAV:  10    -0.965223324192E+02   -0.22414E-02   -0.10749E+00 34224   0.128E+01    0.127E+01
DAV:  11    -0.963903058874E+02    0.13203E+00   -0.17617E+00 32720   0.313E+01    0.590E+00
DAV:  12    -0.962586837208E+02    0.13162E+00   -0.57880E-01 33008   0.199E+01    0.243E+00
DAV:  13    -0.962581267105E+02    0.55701E-03   -0.44749E-02 33488   0.400E+00    0.206E+00
DAV:  14    -0.962634249167E+02   -0.52982E-02   -0.15364E-02 34944   0.228E+00    0.135E+00
DAV:  15    -0.962621376051E+02    0.12873E-02   -0.14719E-02 33480   0.138E+00    0.655E-01
DAV:  16    -0.962573201024E+02    0.48175E-02   -0.56106E-03 32832   0.190E+00    0.253E-01
DAV:  17    -0.962569850080E+02    0.33509E-03   -0.31627E-03 33520   0.109E+00    0.124E-01
DAV:  18    -0.962569204685E+02    0.64540E-04   -0.19734E-04 31896   0.219E-01    0.505E-02
DAV:  19    -0.962569020471E+02    0.18421E-04   -0.97157E-05 32576   0.183E-01    0.232E-02
DAV:  20    -0.962569045570E+02   -0.25099E-05   -0.92317E-06 13112   0.615E-02
   1 F= -.96256905E+02 E0= -.96256905E+02  d E =-.880341E-54  mag=     0.9998

V2Cu3O8, as DFT relaxed it:
P21/c; a 6.222, b 7.930, c 6.306, α 90.0, β 111.1, γ 90.0
V 4e 0.253 0.618 0.643
Cu 2c 0.000 0.000 0.500
Cu 4e 0.735 0.744 0.606
O 4e 0.019 0.761 0.538
O 4e 0.754 0.504 0.577
O 4e 0.766 0.991 0.639
O 4e 0.504 0.728 0.737
V has 4 O at 1.68–1.78 Å; Cu has 4 or 5 O at 1.90–2.26 Å.

The relaxation of V2Cu3O8 on the coarser k-mesh, printed by the script:
step   energy/eV  volume/Å³  force/(eV/Å)  pressure/GPa  cycles
   1  -264.16087     291.45        0.3631         -1.65      23
   2  -264.14409    285.673        0.3546        -0.172      14
   3  -264.19001    289.734        0.0634         0.169      15
   4  -264.19268    290.764        0.0298        -0.157      16
   5  -264.19405    290.294        0.0227         0.082      14

VASP's OSZICAR for V2Cu3O8, on the final 4×4×3 k-mesh:
       N       E                     dE             d eps       ncg     rms          rms(c)
DAV:   1     0.497902745453E+04    0.49790E+04   -0.10521E+05 11704   0.215E+03
DAV:   2     0.723140181625E+03   -0.42559E+04   -0.41025E+04 15440   0.108E+03
DAV:   3    -0.224815122430E+03   -0.94796E+03   -0.88647E+03 21324   0.534E+02
DAV:   4    -0.385242983111E+03   -0.16043E+03   -0.15014E+03 22072   0.289E+02
DAV:   5    -0.406972335971E+03   -0.21729E+02   -0.20916E+02 22080   0.104E+02
DAV:   6    -0.410334266402E+03   -0.33619E+01   -0.32611E+01 22056   0.479E+01    0.628E+01
DAV:   7    -0.269231462379E+03    0.14110E+03   -0.11950E+02 20080   0.117E+02    0.494E+01
DAV:   8    -0.263966316823E+03    0.52651E+01   -0.64085E+01 21440   0.754E+01    0.384E+01
DAV:   9    -0.265681757249E+03   -0.17154E+01   -0.11530E+01 17624   0.779E+01    0.333E+01
DAV:  10    -0.264279073462E+03    0.14027E+01   -0.24183E+00 21440   0.211E+01    0.130E+01
DAV:  11    -0.264461155137E+03   -0.18208E+00   -0.26211E+00 21464   0.228E+01    0.690E+00
DAV:  12    -0.264206894525E+03    0.25426E+00   -0.69190E-01 18888   0.154E+01    0.359E+00
DAV:  13    -0.264243803638E+03   -0.36909E-01   -0.63746E-02 19640   0.469E+00    0.329E+00
DAV:  14    -0.264211123409E+03    0.32680E-01   -0.59161E-02 21328   0.311E+00    0.157E+00
DAV:  15    -0.264195740205E+03    0.15383E-01   -0.49631E-02 21056   0.346E+00    0.362E-01
DAV:  16    -0.264195522400E+03    0.21781E-03   -0.83164E-03 20512   0.990E-01    0.369E-01
DAV:  17    -0.264195116989E+03    0.40541E-03   -0.27026E-03 21344   0.436E-01    0.208E-01
DAV:  18    -0.264194930988E+03    0.18600E-03   -0.30857E-04 20592   0.268E-01    0.132E-01
DAV:  19    -0.264194878351E+03    0.52637E-04   -0.48060E-04 19736   0.142E-01    0.530E-02
DAV:  20    -0.264194872327E+03    0.60240E-05   -0.28879E-05 11448   0.893E-02
   1 F= -.26419487E+03 E0= -.26419487E+03  d E =-.538004E-49  mag=     6.0002

The lowest states of the two searches for Be4V3Cu2IO13, in the potential:
group  atoms  Å³/atom  meV/atom
P1        23    12.09       0.0
P1        46    12.30       7.5
P1        23    12.28       8.5
P1        23    12.46       8.7
P1        23    12.24      10.1
P1        23    12.43      13.0
P1        23    12.41      14.9
P1        46    12.51      18.8
P1        46    12.54      24.9
P1        23    12.79      26.0
P1        23    12.41      30.1
P1        23    12.27      32.5

The lowest of them:
P1; a 4.661, b 7.639, c 7.851, α 86.6, β 87.3, γ 85.7
Be 0.610 0.699 0.384
Be 0.213 0.900 0.946
Be 0.112 0.542 0.523
Be 0.883 0.597 0.065
V 0.402 0.400 0.211
V 0.491 0.637 0.716
V 0.788 0.971 0.135
Cu 0.088 0.295 0.862
Cu 0.053 0.899 0.544
I 0.767 0.171 0.639
O 0.043 0.086 0.996
O 0.678 0.590 0.888
O 0.018 0.778 0.062
O 0.771 0.892 0.349
O 0.506 0.917 0.044
O 0.291 0.842 0.753
O 0.293 0.708 0.468
O 0.779 0.614 0.553
O 0.246 0.476 0.711
O 0.643 0.572 0.222
O 0.214 0.388 0.395
O 0.143 0.441 0.054
O 0.601 0.213 0.179
Be has 4 O at 1.56–1.73 Å; V has 4 or 5 O at 1.61–2.03 Å, not counting any longer bonds; Cu has 4 I/O at 1.88–2.62 Å.

The lowest states of the two searches for Be4V4Cu3I2O16, in the potential:
group  atoms  Å³/atom  meV/atom
P1        29    13.44       0.0
P1        29    13.73       7.8
P1        29    13.66      15.6
P1        58    13.49      18.8
P1        29    13.77      30.2
P1        58    13.77      30.2
P1        58    13.89      30.7
P1        58    13.40      33.4
P1        58    13.59      34.6
P1        58    14.93      34.6
P1        58    13.22      36.5
P1        58    13.44      36.7

The lowest of them:
P1; a 4.728, b 7.272, c 12.173, α 97.2, β 94.6, γ 108.8
Be 0.502 0.311 0.014
Be 0.711 0.685 0.014
Be 0.140 0.527 0.055
Be 0.297 0.889 0.012
V 0.633 0.359 0.572
V 0.457 0.027 0.780
V 0.420 0.430 0.784
V 0.937 0.123 0.108
Cu 0.991 0.316 0.385
Cu 0.228 0.738 0.520
Cu 0.942 0.734 0.771
I 0.042 0.640 0.311
I 0.743 0.990 0.500
O 0.276 0.115 0.064
O 0.452 0.510 0.051
O 0.964 0.161 0.246
O 0.277 0.890 0.880
O 0.652 0.642 0.871
O 0.796 0.024 0.788
O 0.863 0.322 0.059
O 0.455 0.259 0.878
O 0.450 0.217 0.679
O 0.228 0.834 0.670
O 0.602 0.565 0.660
O 0.400 0.311 0.458
O 0.654 0.904 0.053
O 0.054 0.709 0.045
O 0.081 0.436 0.776
O 0.988 0.458 0.529
Be has 3 or 4 O at 1.52–1.72 Å; V has 4 or 5 O at 1.60–2.01 Å, not counting any longer bonds; Cu has 4 or 5 I/O at 1.88–2.87 Å; V–V contacts of 2.90 Å; V–Cu contacts of 2.65 Å.

The lowest states of the two searches for Be2V3Cu2IO11, in the potential:
group  atoms  Å³/atom  meV/atom
P1        19    13.33       0.0
P1        38    13.49       4.0
P1        38    13.66       5.5
P1        38    13.85       6.2
P1        19    13.86       6.3
P1        38    13.31      15.1
P1        19    14.29      19.1
P1        38    14.00      22.9
P1        38    14.52      23.5
P1        38    13.59      24.6
P1        19    13.95      24.7
P1        38    14.22      27.0

The lowest of them:
P1; a 4.689, b 7.548, c 8.212, α 106.1, β 101.2, γ 107.8
Be 0.040 0.402 0.349
Be 0.240 0.068 0.745
V 0.625 0.796 0.417
V 0.525 0.226 0.475
V 0.816 0.092 0.986
Cu 0.195 0.675 0.674
Cu 0.481 0.421 0.068
I 0.134 0.610 0.955
O 0.154 0.179 0.913
O 0.893 0.412 0.517
O 0.726 0.663 0.259
O 0.792 0.301 0.147
O 0.929 0.886 0.605
O 0.292 0.639 0.441
O 0.263 0.275 0.344
O 0.545 0.995 0.366
O 0.425 0.223 0.659
O 0.470 0.955 0.802
O 0.859 0.936 0.073
Be has 4 O at 1.59–1.67 Å; V has 4 O at 1.58–1.81 Å; Cu has 4 I/O at 1.88–2.66 Å.

The lowest states of the two searches for Be3V3Cu3IO13, in the potential:
group  atoms  Å³/atom  meV/atom
P1        23    13.56       0.0
P1        23    13.85       7.1
P1        23    13.29       7.2
P1        23    13.50       8.1
P1        46    13.54       8.6
P1        23    14.32      10.2
P1        23    13.02      21.6
P1        46    13.00      22.9
P1        23    13.39      26.7
P1        46    13.01      27.2
P1        46    13.43      28.3
P1        23    13.23      28.3

The lowest of them:
P1; a 5.127, b 7.616, c 8.675, α 68.9, β 82.9, γ 82.1
Be 0.878 0.689 0.110
Be 0.475 0.702 0.603
Be 0.647 0.038 0.944
V 0.770 0.418 0.924
V 0.029 0.728 0.406
V 0.186 0.928 0.818
Cu 0.377 0.560 0.173
Cu 0.604 0.004 0.248
Cu 0.314 0.339 0.696
I 0.539 0.262 0.416
O 0.304 0.867 0.654
O 0.032 0.588 0.283
O 0.250 0.596 0.555
O 0.637 0.203 0.030
O 0.391 0.086 0.838
O 0.669 0.858 0.106
O 0.162 0.727 0.991
O 0.162 0.921 0.297
O 0.619 0.527 0.745
O 0.718 0.548 0.058
O 0.091 0.386 0.878
O 0.693 0.796 0.453
O 0.887 0.048 0.795
Be has 4 O at 1.55–1.67 Å; V has 4 O at 1.62–1.77 Å; Cu has 4 I/O at 1.89–2.80 Å.

The lowest states of the two searches for Be3V3CuIO11, in the potential:
group  atoms  Å³/atom  meV/atom
P1        38    14.45       0.0
P1        38    14.54       4.7
P1        57    15.08       6.7
P1        38    14.96       7.0
P1        38    14.96       7.2
P1        57    15.10       7.3
P1        38    12.21      12.2
P1        38    12.21      12.6
P1        38    12.25      12.6
P1        38    12.30      12.7
P1        38    12.26      13.6
P1        19    12.69      14.6

The lowest of them:
P1; a 4.911, b 8.593, c 13.349, α 96.6, β 98.9, γ 95.7
Be 0.584 0.184 0.454
Be 0.668 0.433 0.523
Be 0.415 0.480 0.808
Be 0.040 0.682 0.471
Be 0.965 0.887 0.589
Be 0.813 0.982 0.792
V 0.064 0.359 0.388
V 0.006 0.220 0.662
V 0.942 0.341 0.883
V 0.518 0.837 0.391
V 0.494 0.720 0.670
V 0.331 0.845 0.874
Cu 0.868 0.349 0.130
Cu 0.556 0.843 0.134
I 0.446 0.145 0.153
I 0.959 0.656 0.109
O 0.858 0.197 0.394
O 0.435 0.013 0.437
O 0.415 0.336 0.438
O 0.733 0.456 0.822
O 0.124 0.063 0.607
O 0.738 0.272 0.574
O 0.252 0.369 0.700
O 0.921 0.163 0.783
O 0.269 0.431 0.901
O 0.841 0.289 0.989
O 0.019 0.395 0.268
O 0.263 0.692 0.399
O 0.922 0.501 0.471
O 0.824 0.808 0.477
O 0.770 0.872 0.678
O 0.589 0.567 0.606
O 0.204 0.762 0.597
O 0.501 0.976 0.815
O 0.388 0.664 0.786
O 0.003 0.889 0.868
O 0.485 0.833 0.992
O 0.589 0.830 0.273
Be has 4 O at 1.55–1.77 Å; V has 4 O at 1.63–1.92 Å; Cu has 4 I/O at 1.85–2.70 Å.

The lowest of them:
P1; a 7.051, b 7.484, c 8.084, α 78.4, β 78.5, γ 87.0
Be 0.066 0.812 0.488
Be 0.094 0.616 0.808
Be 0.403 0.690 0.593
Be 0.416 0.560 0.947
V 0.431 0.792 0.232
V 0.759 0.535 0.675
V 0.794 0.156 0.480
V 0.542 0.245 0.200
Cu 0.991 0.414 0.125
Cu 0.070 0.763 0.097
I 0.256 0.134 0.772
I 0.901 0.029 0.946
O 0.362 0.300 0.335
O 0.488 0.693 0.061
O 0.516 0.618 0.740
O 0.536 0.011 0.177
O 0.873 0.682 0.510
O 0.766 0.318 0.623
O 0.888 0.532 0.830
O 0.186 0.725 0.633
O 0.778 0.284 0.264
O 0.524 0.368 0.007
O 0.991 0.022 0.484
O 0.510 0.674 0.408
O 0.607 0.027 0.533
O 0.184 0.564 0.970
O 0.185 0.807 0.291
Be has 3 or 4 O at 1.52–1.67 Å; V has 4 O at 1.60–1.89 Å; Cu has 2 or 3 I/O at 1.87–2.50 Å; I–I contacts of 2.68 Å.
